# A search for the whole electrode reaction for S39: TaVCu18As3PO24

Its self-consistent runs, the preliminary ones and those for corrections included. Energies and band edges depend on the cutoff and k-points, and different programs and functionals share no zero
| Program | Functional | Cutoff (eV) | Cell | Å³/atom | k-points | Energy (eV) | Pressure (GPa) | Largest force (eV/Å) |
| --- | --- | --- | --- | --- | --- | --- | --- | --- |
| VASP | r2scan+rvv10 (spin) | 500 | Cu2O2 | 10.677 | 42 | −35.73753 |  | 0.0055 |
| VASP | r2scan+rvv10 (spin) | 600 | Cu2O2 | 10.638 | 57 | −35.72753 | −0.049 | 0.0028 |
| VASP | r2scan+rvv10 | 500 | Cu2O2 | 10.638 | 86 | −35.61277 |  | 0.0047 |
| VASP | r2scan+rvv10 (spin) | 500 | Cu2O2 | 10.638 | 86 | −35.73979 |  | 0.0046 |
| VASP | r2scan+rvv10 (spin) | 500 | Cu2O2 | 10.638 | 86 | −35.78829 |  | 0.0045 |
| VASP | r2scan+rvv10 (spin) | 500 | Cu4O4 | 10.638 | 48 | −71.57899 |  | 0.0021 |
| VASP | r2scan+rvv10 (spin) | 500 | Cu4O4 | 10.638 | 48 | −71.57279 |  | 0.0023 |
| VASP | r2scan+rvv10 (spin) | 500 | Cu4O4 | 10.638 | 50 | −71.60525 |  | 0.1669 |
| VASP | r2scan+rvv10 (spin) | 500 | Cu2O2 | 10.638 | 95 | −35.73916 |  | 0.0037 |
| VASP | r2scan+rvv10 (spin) | 500 | Cu8O8 | 10.638 | 24 | −143.19536 |  | 0.0030 |
| VASP | r2scan+rvv10 (spin) | 500 | Cu4O4 | 10.638 | 44 | −71.63943 |  | 0.0031 |
| VASP | r2scan+rvv10 (spin) | 500 | Cu2O2 | 10.638 | 88 | −35.73871 |  | 0.0046 |
| VASP | r2scan+rvv10 (spin) | 600 | Cu4O4 | 10.655 | 21 | −71.61340 | 0.177 | 0.0060 |
| VASP | r2scan+rvv10 | 600 | Cu2O2 | 10.623 | 57 | −35.60779 | −0.073 | 0.0115 |
| VASP | r2scan+rvv10 (spin) | 600 | Cu4O4 | 10.655 | 58 | −71.61332 | −0.104 | 0.0072 |
| VASP | r2scan+rvv10 | 600 | Cu2O2 | 10.623 | 728 | −35.60753 | −0.034 | 0.0119 |
| VASP | r2scan+rvv10 (spin) | 500 | Cu6As4O16 | 11.381 | 10 | −241.52475 |  | 0.5068 |
| VASP | r2scan+rvv10 (spin) | 600 | Cu6As4O16 | 11.255 | 10 | −241.53754 | −0.020 | 0.0106 |
| VASP | r2scan+rvv10 (spin) | 600 | Cu6As4O16 | 11.255 | 34 | −241.53813 | −0.003 | 0.0109 |
| VASP | r2scan+rvv10 | 500 | Cu6As4O16 | 11.255 | 16 | −239.69889 |  | 0.5558 |
| VASP | r2scan+rvv10 (spin) | 500 | Cu6As4O16 | 11.255 | 16 | −241.58876 |  | 0.0208 |
| VASP | r2scan+rvv10 (spin) | 500 | Cu6As4O16 | 11.255 | 16 | −241.67878 |  | 0.1320 |
| VASP | r2scan+rvv10 (spin) | 500 | Cu6As4O16 | 11.255 | 16 | −241.62341 |  | 0.0661 |
| VASP | r2scan+rvv10 (spin) | 500 | Cu6As4O16 | 11.255 | 16 | −241.63753 |  | 0.1377 |
| VASP | r2scan+rvv10 (spin) | 600 | Cu6As4O16 | 11.255 | 30 | −241.62855 | 0.015 | 0.1420 |
| VASP | r2scan+rvv10 (spin) | 500 | V2Cu2O6 | 9.872 | 14 | −106.99961 |  | 0.2339 |
| VASP | r2scan+rvv10 | 600 | V2Cu2O6 | 9.734 | 14 | −107.05013 | 0.247 | 0.0099 |
| VASP | r2scan+rvv10 | 600 | V2Cu2O6 | 9.734 | 40 | −107.05053 | 0.063 | 0.0083 |
| VASP | r2scan+rvv10 (spin) | 500 | V2Cu2O6 | 9.734 | 18 | −107.01932 |  | 0.0176 |
| VASP | r2scan+rvv10 | 500 | V2Cu2O6 | 9.734 | 18 | −107.01932 |  | 0.0178 |
| VASP | r2scan+rvv10 (spin) | 500 | Ta2P2O10 | 11.914 | 8 | −216.38634 |  | 0.1196 |
| VASP | r2scan+rvv10 | 600 | Ta2P2O10 | 11.618 | 8 | −216.46230 | −0.025 | 0.0230 |
| VASP | r2scan+rvv10 | 600 | Ta2P2O10 | 11.618 | 26 | −216.46298 | −0.044 | 0.0224 |
| VASP | r2scan+rvv10 (spin) | 500 | Li6As2 | 15.905 | 10 | −59.47556 |  | 0.0270 |
| VASP | r2scan+rvv10 | 600 | Li6As2 | 15.836 | 8 | −59.46528 | −0.003 | 0.0033 |
| VASP | r2scan+rvv10 | 600 | Li6As2 | 15.836 | 24 | −59.50529 | −0.176 | 0.0012 |
| VASP | r2scan+rvv10 (spin) | 500 | Cu7Li1 | 11.500 | 26 | −77.95691 |  | 0.1118 |
| VASP | r2scan+rvv10 | 600 | Cu7Li1 | 11.353 | 50 | −77.89188 | 0.127 | 0.0096 |
| VASP | r2scan+rvv10 (spin) | 500 | Cu7Li1 | 11.353 | 146 | −77.91965 |  | 0.0197 |
| VASP | r2scan+rvv10 | 500 | Cu7Li1 | 11.353 | 146 | −77.91965 |  | 0.0212 |
| VASP | r2scan+rvv10 | 600 | Cu7Li1 | 11.353 | 272 | −77.86854 | −0.117 | 0.0182 |
| VASP | r2scan+rvv10 (spin) | 500 | Li2O1 | 7.961 | 16 | −19.90133 |  | 0.0000 |
| VASP | r2scan+rvv10 | 600 | Li2O1 | 7.968 | 10 | −19.90801 | 0.002 | 0.0000 |
| VASP | r2scan+rvv10 | 600 | Li2O1 | 7.968 | 35 | −19.90823 | 0.003 | 0.0000 |
| VASP | r2scan+rvv10 (spin) | 500 | Li6P2 | 14.714 | 10 | −48.40952 |  | 0.0117 |
| VASP | r2scan+rvv10 | 600 | Li6P2 | 14.565 | 8 | −48.41711 | 0.006 | 0.0061 |
| VASP | r2scan+rvv10 | 600 | Li6P2 | 14.565 | 24 | −48.44381 | −0.128 | 0.0093 |
| VASP | r2scan+rvv10 (spin) | 500 | Ta2V4 | 14.876 | 8 | −165.28641 |  | 0.0000 |
| VASP | r2scan+rvv10 (spin) | 600 | Ta2V4 | 14.813 | 10 | −165.37999 | 0.058 | 0.0000 |
| VASP | r2scan+rvv10 (spin) | 600 | Ta2V4 | 14.820 | 10 | −165.37960 | −0.022 | 0.0000 |
| VASP | r2scan+rvv10 | 500 | Ta2V4 | 14.813 | 20 | −165.30993 |  | 0.0000 |
| VASP | r2scan+rvv10 (spin) | 500 | Ta2V4 | 14.813 | 20 | −165.30998 |  | 0.0000 |
| VASP | r2scan+rvv10 (spin) | 500 | Ta2V4 | 14.813 | 20 | −165.31018 |  | 0.0000 |
| VASP | r2scan+rvv10 (spin) | 500 | Ta2V4 | 14.813 | 40 | −165.30989 |  | 0.0000 |
| VASP | r2scan+rvv10 (spin) | 500 | Ta4V8 | 14.813 | 32 | −330.61939 |  | 0.0020 |
| VASP | r2scan+rvv10 (spin) | 500 | Ta2V4 | 14.813 | 22 | −165.30975 |  | 0.0000 |
| VASP | r2scan+rvv10 (spin) | 500 | Ta2V4 | 14.813 | 22 | −165.30983 |  | 0.0000 |
| VASP | r2scan+rvv10 (spin) | 600 | Ta2V4 | 14.813 | 29 | −165.37267 | −0.095 | 0.0000 |
| VASP | r2scan+rvv10 (spin) | 500 | Li3Cu13 | 11.547 | 12 | −148.78342 |  | 0.0950 |
| VASP | r2scan+rvv10 | 600 | Li3Cu13 | 11.429 | 12 | −149.18695 | 0.001 | 0.0124 |
| VASP | r2scan+rvv10 (spin) | 500 | Li3Cu13 | 11.429 | 36 | −149.23744 |  | 0.1001 |
| VASP | r2scan+rvv10 | 500 | Li3Cu13 | 11.429 | 36 | −149.23744 |  | 0.1010 |
| VASP | r2scan+rvv10 | 600 | Li3Cu13 | 11.429 | 55 | −149.15900 | −0.317 | 0.0647 |
| VASP | r2scan+rvv10 (spin) | 500 | Li16O8 | 7.962 | 12 | −159.20865 |  | 0.0279 |
| VASP | r2scan+rvv10 | 600 | Li16O8 | 7.965 | 8 | −159.26018 | −0.021 | 0.0316 |
| VASP | r2scan+rvv10 | 600 | Li16O8 | 7.965 | 27 | −159.26097 | −0.023 | 0.0314 |
| VASP | r2scan+rvv10 (spin) | 500 | As1Li6P1 | 15.331 | 10 | −53.92088 |  | 0.0396 |
| VASP | r2scan+rvv10 | 600 | As1Li6P1 | 15.199 | 8 | −53.91829 | −0.029 | 0.0326 |
| VASP | r2scan+rvv10 | 600 | As1Li6P1 | 15.199 | 24 | −53.95465 | −0.200 | 0.0361 |
| VASP | r2scan+rvv10 (spin) | 500 | Cu1 | 11.454 | 20 | −10.59247 |  | 0.0000 |
| VASP | r2scan+rvv10 | 600 | Cu1 | 11.268 | 72 | −10.54407 | −0.086 | 0.0000 |
| VASP | r2scan+rvv10 (spin) | 500 | Cu1 | 11.268 | 120 | −10.55269 |  | 0.0000 |
| VASP | r2scan+rvv10 | 500 | Cu1 | 11.268 | 120 | −10.55269 |  | 0.0000 |
| VASP | r2scan+rvv10 | 600 | Cu1 | 11.268 | 286 | −10.54507 | 0.047 | 0.0000 |
| VASP | r2scan+rvv10 (spin) | 500 | Ta30 | 18.439 | 5 | −1521.45746 |  | 0.0846 |
| VASP | r2scan+rvv10 | 600 | Ta30 | 18.267 | 7 | −1521.84155 | −0.011 | 0.0128 |
| VASP | r2scan+rvv10 (spin) | 500 | Ta30 | 18.267 | 12 | −1521.55462 |  | 0.0530 |
| VASP | r2scan+rvv10 | 500 | Ta30 | 18.267 | 12 | −1521.55464 |  | 0.0527 |
| VASP | r2scan+rvv10 | 600 | Ta30 | 18.267 | 18 | −1521.74567 | −0.029 | 0.0365 |
